# Searches of neighbouring compositions: K2AgPb3AuO6

DFT here is VASP in r²SCAN+rVV10. “The potential” is a learned interatomic potential.

K3Ag2Pb5AuO9, as DFT relaxed it:
P1; a 6.118, b 6.146, c 10.135, α 87.0, β 84.0, γ 79.4
K 0.296 0.432 0.122
K 0.504 0.767 0.549
K 0.630 0.228 0.409
Ag 0.076 0.473 0.487
Ag 0.360 0.923 0.990
Pb 0.161 0.933 0.312
Pb 0.437 0.213 0.780
Pb 0.735 0.684 0.202
Pb 0.833 0.157 0.035
Pb 0.854 0.611 0.810
Au 0.003 0.073 0.650
O 0.725 0.948 0.711
O 0.637 0.627 0.002
O 0.613 0.466 0.714
O 0.885 0.738 0.384
O 0.280 0.207 0.590
O 0.901 0.345 0.201
O 0.429 0.627 0.313
O 0.048 0.845 0.118
O 0.566 0.029 0.168
K has 5 O at 2.47–3.14 Å; Ag has 2 or 3 O at 2.12–2.48 Å; Pb has 3 or 6 O at 2.09–2.38 Å; Au has 2 O at 2.02–2.04 Å; Ag–Pb contacts of 2.76 Å.

The relaxation of K3Ag2Pb5AuO9 on the coarser k-mesh, printed by the script:
step   energy/eV  volume/Å³  force/(eV/Å)  pressure/GPa  cycles
   1  -462.15325    370.377        0.4074         1.392       9
   2  -462.14123     377.82        0.3985         0.724      12
   3  -462.20712    372.178        0.0505        -0.011      14
   4  -462.20953    372.343        0.0338        -0.028      13
   5  -462.21027    372.358        0.0075        -0.048      14

VASP's OSZICAR for K3Ag2Pb5AuO9, on the final 4×4×3 k-mesh:
       N       E                     dE             d eps       ncg     rms          rms(c)
DAV:   1    -0.462269665870E+03   -0.46227E+03   -0.43398E+00 11048   0.206E+01    0.356E+00
DAV:   2    -0.462209900302E+03    0.59766E-01   -0.50067E-01 12032   0.796E+00    0.249E+00
DAV:   3    -0.462209795434E+03    0.10487E-03   -0.10635E-01 12512   0.312E+00    0.124E+00
DAV:   4    -0.462210118866E+03   -0.32343E-03   -0.24452E-02 12104   0.189E+00    0.268E-01
DAV:   5    -0.462209912529E+03    0.20634E-03   -0.26014E-03 11672   0.695E-01    0.119E-01
DAV:   6    -0.462209956999E+03   -0.44470E-04   -0.52171E-04 12560   0.182E-01    0.836E-02
DAV:   7    -0.462209976246E+03   -0.19247E-04   -0.17195E-04 11832   0.152E-01    0.307E-02
DAV:   8    -0.462209964818E+03    0.11429E-04   -0.54202E-05  9904   0.921E-02    0.875E-03
DAV:   9    -0.462209964667E+03    0.15050E-06   -0.87060E-06  5808   0.247E-02
   1 F= -.46220996E+03 E0= -.46220996E+03  d E =-.104441-114

Ag2Au, as DFT relaxed it:
Immm; a 2.934, b 4.014, c 8.692, α 90.0, β 90.0, γ 90.0
Ag 4i 0.000 0.000 0.667
Au 2a 0.000 0.000 0.000
Ag has 12 neighbours at 2.87–2.93 Å; Au has 12 neighbours at 2.88–2.93 Å.

The relaxation of Ag2Au on the coarser k-mesh, printed by the script:
step  energy/eV  volume/Å³  force/(eV/Å)  pressure/GPa  cycles
   1  -87.12786     52.696         0.031        -3.517      10
   2  -87.14859     50.937         0.004          0.52      12
   3  -87.14914     51.135        0.0006         0.017      11
   4   -87.1495     51.184        0.0001        -0.065      11

VASP's OSZICAR for Ag2Au, on the final 12×9×8 k-mesh:
       N       E                     dE             d eps       ncg     rms          rms(c)
DAV:   1    -0.871771800724E+02   -0.87177E+02   -0.11199E+00 45144   0.115E+01    0.331E+00
DAV:   2    -0.871457677664E+02    0.31412E-01   -0.11603E-01 55168   0.604E+00    0.278E+00
DAV:   3    -0.871452704619E+02    0.49730E-03   -0.14342E-02 49376   0.110E+00    0.133E+00
DAV:   4    -0.871447829517E+02    0.48751E-03   -0.17901E-03 49010   0.776E-01    0.482E-02
DAV:   5    -0.871447966989E+02   -0.13747E-04   -0.20539E-04 60790   0.308E-01    0.367E-02
DAV:   6    -0.871448082821E+02   -0.11583E-04   -0.19733E-05 54360   0.571E-02    0.185E-02
DAV:   7    -0.871448211221E+02   -0.12840E-04   -0.48431E-06 42580   0.221E-02    0.178E-03
DAV:   8    -0.871448217009E+02   -0.57877E-06   -0.20107E-07 20896   0.979E-03
   1 F= -.87144822E+02 E0= -.87142635E+02  d E =-.437421E-02

PbO, as DFT relaxed it:
P4/nmm (origin choice 1); a 3.985, b 3.985, c 5.025, α 90.0, β 90.0, γ 90.0
Pb 2c 0.500 0.000 0.236
O 2a 0.500 0.500 0.000
Pb has 4 O at 2.32 Å.

The relaxation of PbO on the coarser k-mesh, printed by the script:
step   energy/eV  volume/Å³  force/(eV/Å)  pressure/GPa  cycles
   1  -127.69711     84.921        0.1228        -0.824       8
   2   -127.7068     83.228        0.1306        -0.402      10
   3  -127.71627     79.609        0.0481         0.247      10
   4  -127.71657     79.813        0.0018         0.007      11

VASP's OSZICAR for PbO, on the final 6×6×5 k-mesh:
       N       E                     dE             d eps       ncg     rms          rms(c)
DAV:   1    -0.127782765850E+03   -0.12778E+03   -0.16720E+00  4128   0.115E+01    0.154E+00
DAV:   2    -0.127721828170E+03    0.60938E-01   -0.56727E-01  5248   0.476E+00    0.696E-01
DAV:   3    -0.127719608902E+03    0.22193E-02   -0.31322E-02  4032   0.145E+00    0.335E-01
DAV:   4    -0.127719691566E+03   -0.82664E-04   -0.67646E-03  4784   0.773E-01    0.940E-02
DAV:   5    -0.127719535571E+03    0.15599E-03   -0.10456E-03  4816   0.357E-01    0.335E-02
DAV:   6    -0.127719552179E+03   -0.16608E-04   -0.11076E-04  4112   0.795E-02    0.119E-02
DAV:   7    -0.127719550937E+03    0.12423E-05   -0.59169E-06  4224   0.252E-02    0.138E-03
DAV:   8    -0.127719551581E+03   -0.64452E-06   -0.41376E-07  2656   0.421E-03
   1 F= -.12771955E+03 E0= -.12771955E+03  d E =-.124614E-24

The lowest states of the two searches for K4Ag2Pb5Au2O11, in the potential:
group  atoms  Å³/atom  meV/atom
P1        48    17.36       0.0
P1        48    17.78       3.1
P1        48    17.79       3.2
P1        48    17.99       3.7
P1        48    17.42       4.5
P1        48    17.82       4.8
P1        24    18.11       9.0
P1        24    17.82       9.7
P1        48    18.66      10.9
P1        48    18.67      10.9
P1        24    18.00      10.9
P1        24    17.86      10.9

The lowest of them:
P1; a 6.297, b 6.423, c 23.651, α 88.1, β 84.1, γ 61.2
K 0.908 0.149 0.391
K 0.681 0.493 0.639
K 0.975 0.859 0.126
K 0.625 0.537 0.134
K 0.350 0.146 0.624
K 0.164 0.533 0.369
K 0.774 0.838 0.011
K 0.924 0.465 0.754
Ag 0.987 0.324 0.880
Ag 0.954 0.894 0.885
Ag 0.949 0.204 0.528
Ag 0.388 0.100 0.467
Pb 0.489 0.842 0.882
Pb 0.239 0.815 0.755
Pb 0.901 0.527 0.244
Pb 0.561 0.200 0.257
Pb 0.473 0.476 0.009
Pb 0.841 0.777 0.507
Pb 0.095 0.190 0.011
Pb 0.442 0.532 0.501
Pb 0.591 0.115 0.755
Pb 0.215 0.918 0.254
Au 0.423 0.383 0.885
Au 0.558 0.808 0.371
Au 0.038 0.823 0.635
Au 0.291 0.217 0.131
O 0.906 0.136 0.207
O 0.540 0.839 0.713
O 0.108 0.249 0.301
O 0.906 0.842 0.799
O 0.415 0.209 0.958
O 0.240 0.083 0.814
O 0.012 0.408 0.466
O 0.092 0.444 0.073
O 0.826 0.465 0.961
O 0.111 0.589 0.571
O 0.313 0.781 0.429
O 0.173 0.912 0.948
O 0.482 0.988 0.191
O 0.979 0.065 0.695
O 0.794 0.847 0.313
O 0.472 0.572 0.819
O 0.339 0.964 0.075
O 0.797 0.062 0.587
O 0.776 0.199 0.053
O 0.518 0.766 0.548
O 0.252 0.576 0.689
O 0.249 0.470 0.187
K has 4 to 6 O at 2.53–3.09 Å; Ag has 2 O at 2.05–2.52 Å; Pb has 3 to 6 O at 2.13–2.61 Å; Au has 2 or 4 O at 1.99–2.05 Å.

The lowest states of the two searches for K2AgPb4AuO7, in the potential:
group  atoms  Å³/atom  meV/atom
P1        15    18.71       0.0
P1        15    19.13       0.7
P1        15    19.13       0.7
P1        15    18.01       1.6
P1        15    17.87       3.1
P1        15    18.83       3.7
P1        30    17.97       3.7
P1        15    18.87       4.0
P1        15    17.73       4.4
P1        15    18.47       4.7
P1        15    19.05       4.7
P1        15    17.75       5.3

The lowest of them:
P1; a 6.599, b 7.211, c 7.294, α 118.9, β 109.1, γ 90.9
K 0.258 0.082 0.696
K 0.720 0.320 0.222
Ag 0.198 0.624 0.224
Pb 0.710 0.851 0.283
Pb 0.295 0.609 0.772
Pb 0.777 0.302 0.767
Pb 0.806 0.794 0.754
Au 0.233 0.219 0.257
O 0.439 0.348 0.581
O 0.960 0.706 0.372
O 0.883 0.177 0.489
O 0.606 0.945 0.569
O 0.605 0.871 0.980
O 0.017 0.108 0.944
O 0.439 0.572 0.073
K has 4 or 6 O at 2.58–3.13 Å; Ag has 2 O at 2.13–2.15 Å; Pb has 3 or 5 O at 2.06–2.32 Å; Au has 2 O at 1.99–2.01 Å.

The lowest states of the two searches for K3AgPb5Au2O10, in the potential:
group  atoms  Å³/atom  meV/atom
P1        21    17.11       0.0
P1        21    18.26       5.2
P1        42    17.21      11.4
P1        42    18.29      12.0
P1        42    18.16      19.6
P1        42    18.21      19.7
P1        42    18.37      19.9
P1        21    17.99      20.1
P1        42    18.20      20.5
P1        42    17.86      23.9
P1        21    17.36      24.1
P1        42    18.04      24.6

The lowest of them:
P1; a 5.980, b 7.540, c 9.051, α 70.7, β 71.1, γ 75.2
K 0.887 0.423 0.703
K 0.605 0.056 0.097
K 0.214 0.981 0.916
Ag 0.338 0.709 0.452
Pb 0.030 0.582 0.293
Pb 0.005 0.114 0.306
Pb 0.626 0.538 0.096
Pb 0.226 0.506 0.913
Pb 0.813 0.913 0.718
Au 0.536 0.334 0.570
Au 0.415 0.021 0.508
O 0.918 0.342 0.004
O 0.714 0.371 0.330
O 0.114 0.677 0.703
O 0.932 0.697 0.057
O 0.762 0.902 0.490
O 0.370 0.748 0.194
O 0.436 0.279 0.815
O 0.065 0.132 0.532
O 0.519 0.656 0.871
O 0.310 0.386 0.153
K has 5 O at 2.62–3.03 Å; Ag has 2 O at 2.20 Å; Pb has 3 to 6 O at 2.11–2.65 Å; Au has 2 O at 2.01–2.04 Å.

The lowest states of the two searches for K3Ag2Pb5AuO9, in the potential:
group  atoms  Å³/atom  meV/atom
P1        20    18.52       0.0
P1        20    18.52       3.5
P1        40    18.52       3.7
P1        20    18.07       5.4
P1        20    20.41       6.7
P1        20    20.37       7.9
P1        40    20.38       7.9
P1        20    18.82       8.3
P1        40    18.25       8.3
P1        20    19.09      11.0
P1        20    18.27      11.3
P1        20    20.45      12.3

The lowest of them:
P1; a 6.089, b 6.143, c 10.119, α 86.8, β 84.6, γ 79.6
K 0.293 0.433 0.119
K 0.510 0.768 0.548
K 0.630 0.227 0.406
Ag 0.077 0.466 0.486
Ag 0.354 0.930 0.988
Pb 0.161 0.926 0.311
Pb 0.445 0.211 0.780
Pb 0.731 0.686 0.201
Pb 0.830 0.157 0.038
Pb 0.851 0.611 0.815
Au 0.008 0.070 0.653
O 0.729 0.947 0.714
O 0.632 0.635 0.002
O 0.613 0.467 0.715
O 0.886 0.734 0.381
O 0.284 0.203 0.592
O 0.897 0.351 0.199
O 0.428 0.626 0.311
O 0.045 0.848 0.118
O 0.569 0.028 0.169
K has 5 O at 2.47–3.16 Å; Ag has 2 or 3 O at 2.13–2.51 Å; Pb has 3 or 6 O at 2.07–2.38 Å; Au has 2 O at 2.01–2.03 Å; Ag–Pb contacts of 2.73 Å.

The lowest states of the two searches for K3AgPb4Au2O9, in the potential:
group  atoms  Å³/atom  meV/atom
P1        19    17.53       0.0
P1        38    17.47       3.2
P1        38    17.44       5.3
P1        38    17.51       9.0
P1        19    17.29       9.5
P1        19    17.43       9.6
P1        38    17.27       9.8
P1        19    17.36      10.5
P1        38    17.35      10.7
P1        38    17.86      11.0
P1        38    17.37      12.0
P1        19    17.63      12.3

The lowest of them:
P1; a 5.859, b 6.867, c 9.195, α 96.7, β 104.0, γ 108.4
K 0.180 0.203 0.101
K 0.180 0.822 0.671
K 0.600 0.768 0.466
Ag 0.461 0.831 0.024
Pb 0.010 0.338 0.739
Pb 0.402 0.283 0.531
Pb 0.028 0.740 0.232
Pb 0.813 0.227 0.342
Au 0.736 0.674 0.851
Au 0.619 0.248 0.934
O 0.022 0.115 0.550
O 0.688 0.372 0.157
O 0.800 0.942 0.216
O 0.410 0.551 0.684
O 0.073 0.791 0.009
O 0.806 0.447 0.538
O 0.575 0.145 0.708
O 0.195 0.402 0.361
O 0.435 0.063 0.357
K has 4 to 6 O at 2.57–3.02 Å; Ag has 2 O at 2.16–2.17 Å; Pb has 4 or 6 O at 2.13–2.59 Å; Au has 2 O at 1.99–2.04 Å.

The lowest states of the two searches for K3Ag2Pb4AuO8, in the potential:
group  atoms  Å³/atom  meV/atom
P1        18    18.67       0.0
P1        18    17.70       0.3
P1        36    17.71       1.5
P1        18    17.80       3.4
P1        36    17.77       4.2
P1        36    17.86       4.3
P1        18    18.06       7.8
P1        36    18.16      11.1
P1        36    18.31      13.2
P1        18    19.17      13.8
P1        36    18.06      14.7
P1        18    20.79      18.5

The lowest of them:
P1; a 6.601, b 7.178, c 7.609, α 77.0, β 78.6, γ 75.4
K 0.791 0.623 0.355
K 0.207 0.713 0.571
K 0.197 0.189 0.567
Ag 0.669 0.804 0.806
Ag 0.997 0.419 0.940
Pb 0.356 0.519 0.132
Pb 0.356 0.041 0.107
Pb 0.643 0.318 0.749
Pb 0.721 0.136 0.320
Au 0.994 0.888 0.980
O 0.478 0.961 0.363
O 0.437 0.633 0.857
O 0.899 0.468 0.688
O 0.134 0.773 0.211
O 0.490 0.423 0.372
O 0.605 0.260 0.055
O 0.878 0.000 0.746
O 0.135 0.335 0.182
K has 5 or 6 O at 2.62–2.98 Å; Ag has 2 O at 2.07–2.13 Å; Pb has 3 to 5 O at 2.08–2.54 Å; Au has 2 O at 2.00–2.06 Å.
